# Searches of neighbouring compositions: Cs5NaSb2O8

DFT here is VASP in r²SCAN+rVV10. “The potential” is a learned interatomic potential.

Cs3Na2SbO5, as DFT relaxed it:
C2; a 11.238, b 6.223, c 12.197, α 90.0, β 90.1, γ 90.0
Cs 4c 0.837 0.365 0.518
Cs 4c 0.846 0.486 0.965
Cs 4c 0.711 0.462 0.238
Na 4c 0.504 0.950 0.256
Na 2a 0.000 0.981 0.000
Na 2b 0.000 0.884 0.500
Sb 4c 0.604 0.449 0.748
O 4c 0.775 0.480 0.739
O 4c 0.900 0.710 0.363
O 4c 0.988 0.125 0.355
O 4c 0.543 0.245 0.858
O 4c 0.586 0.681 0.862
Cs has 5 or 7 O at 2.87–3.49 Å; Na has 4 or 5 O at 2.28–2.49 Å; Sb has 5 O at 1.94–2.02 Å.

The relaxation of Cs3Na2SbO5 on the coarser k-mesh, printed by the script:
step   energy/eV  volume/Å³  force/(eV/Å)  pressure/GPa  cycles
   1  -316.08343    426.919        0.2882         0.606      10
   2  -316.06436    418.417        0.3009         1.425      13
   3  -316.10291    426.504        0.0373         0.032      12

VASP's OSZICAR for Cs3Na2SbO5, on the final 4×4×2 k-mesh:
       N       E                     dE             d eps       ncg     rms          rms(c)
DAV:   1    -0.316643733866E+03   -0.31664E+03   -0.84034E+00  5456   0.257E+01    0.772E+00
DAV:   2    -0.316114566001E+03    0.52917E+00   -0.20943E+00  5928   0.206E+01    0.339E+00
DAV:   3    -0.316114148276E+03    0.41772E-03   -0.27106E-01  6128   0.242E+00    0.177E+00
DAV:   4    -0.316111324397E+03    0.28239E-02   -0.25343E-02  6344   0.172E+00    0.108E+00
DAV:   5    -0.316110081843E+03    0.12426E-02   -0.47719E-03  5600   0.570E-01    0.141E-01
DAV:   6    -0.316110115767E+03   -0.33924E-04   -0.93735E-04  5856   0.198E-01    0.838E-02
DAV:   7    -0.316110111747E+03    0.40193E-05   -0.96845E-05  5160   0.726E-02    0.307E-02
DAV:   8    -0.316110091908E+03    0.19840E-04   -0.10501E-05  3048   0.544E-02    0.763E-03
DAV:   9    -0.316110087005E+03    0.49027E-05   -0.40693E-06  2640   0.417E-02
   1 F= -.31611009E+03 E0= -.31611009E+03  d E =-.271790E-22

Cs2Na3SbO5, as DFT relaxed it:
P1; a 6.081, b 6.160, c 6.237, α 64.0, β 62.5, γ 71.0
Cs 0.720 0.180 0.965
Cs 0.327 0.811 0.015
Na 0.000 0.702 0.707
Na 0.624 0.758 0.453
Na 0.382 0.300 0.526
Sb 0.994 0.288 0.303
O 0.998 0.493 0.468
O 0.248 0.031 0.437
O 0.765 0.047 0.493
O 0.724 0.540 0.191
O 0.218 0.350 0.942
Cs has 6 or 7 O at 2.84–3.44 Å; Na has 4 or 5 O at 2.30–2.59 Å; Sb has 5 O at 1.95–2.01 Å.

The relaxation of Cs2Na3SbO5 on the coarser k-mesh, printed by the script:
step   energy/eV  volume/Å³  force/(eV/Å)  pressure/GPa  cycles
   1  -135.24201    184.853        0.3573         0.522      11
   2  -135.23574    181.178        0.3602         1.512      10
   3  -135.25334    183.985        0.0334         0.089      14
   4   -135.2535    184.002         0.009         0.043      14

VASP's OSZICAR for Cs2Na3SbO5, on the final 5×4×5 k-mesh:
       N       E                     dE             d eps       ncg     rms          rms(c)
DAV:   1    -0.135275493592E+03   -0.13528E+03   -0.19517E+00  9032   0.181E+01    0.281E+00
DAV:   2    -0.135256715737E+03    0.18778E-01   -0.18281E-01 10504   0.688E+00    0.175E+00
DAV:   3    -0.135254715216E+03    0.20005E-02   -0.29141E-02 11432   0.201E+00    0.764E-01
DAV:   4    -0.135254664647E+03    0.50568E-04   -0.36164E-03 10716   0.842E-01    0.468E-01
DAV:   5    -0.135254330075E+03    0.33457E-03   -0.76251E-04 11464   0.628E-01    0.118E-01
DAV:   6    -0.135254313182E+03    0.16893E-04   -0.16375E-04 11188   0.296E-01    0.495E-02
DAV:   7    -0.135254278570E+03    0.34612E-04   -0.27069E-05  9056   0.310E-02    0.102E-02
DAV:   8    -0.135254276662E+03    0.19078E-05   -0.71665E-07  4864   0.129E-02
   1 F= -.13525428E+03 E0= -.13525428E+03  d E =-.186999E-33

Cs2NaSbO4, as DFT relaxed it:
P21/m; a 6.173, b 6.269, c 8.474, α 90.0, β 92.7, γ 90.0
Cs 2e 0.180 0.750 0.186
Cs 2e 0.301 0.250 0.508
Na 2e 0.361 0.250 0.020
Sb 2e 0.214 0.750 0.754
O 4f 0.626 0.012 0.170
O 2e 0.801 0.250 0.469
O 2e 0.932 0.750 0.831
Cs has 6 or 7 O at 2.92–3.31 Å; Na has 5 O at 2.25–2.52 Å; Sb has 4 O at 1.89 Å.

The relaxation of Cs2NaSbO4 on the coarser k-mesh, printed by the script:
step   energy/eV  volume/Å³  force/(eV/Å)  pressure/GPa  cycles
   1  -236.81404    327.344        0.3892         0.768      11
   2  -236.79897    333.934        0.3761         0.049      11
   3  -236.83251    327.163        0.0326         0.068      13
   4  -236.83267    327.451         0.021         0.016      14
   5  -236.83319    327.573        0.0043         0.072      13

VASP's OSZICAR for Cs2NaSbO4, on the final 4×4×3 k-mesh:
       N       E                     dE             d eps       ncg     rms          rms(c)
DAV:   1    -0.236915404120E+03   -0.23692E+03   -0.35081E+00  6128   0.228E+01    0.388E+00
DAV:   2    -0.236840855609E+03    0.74549E-01   -0.42723E-01  6920   0.122E+01    0.209E+00
DAV:   3    -0.236836675900E+03    0.41797E-02   -0.72756E-02  6928   0.247E+00    0.138E+00
DAV:   4    -0.236836112118E+03    0.56378E-03   -0.15780E-02  6992   0.181E+00    0.661E-01
DAV:   5    -0.236835090354E+03    0.10218E-02   -0.39236E-03  7032   0.123E+00    0.915E-02
DAV:   6    -0.236835098107E+03   -0.77532E-05   -0.64806E-04  6640   0.214E-01    0.630E-02
DAV:   7    -0.236835070292E+03    0.27815E-04   -0.79100E-05  5776   0.847E-02    0.954E-03
DAV:   8    -0.236835071013E+03   -0.72144E-06   -0.59941E-06  3360   0.530E-02
   1 F= -.23683507E+03 E0= -.23683507E+03  d E =-.821928E-19

Na2O, as DFT relaxed it:
Fm-3m; a 5.463, b 5.463, c 5.463, α 90.0, β 90.0, γ 90.0
Na 8c 0.250 0.750 0.750
O 4a 0.000 0.000 0.000
Na has 4 O at 2.37 Å.

The relaxation of Na2O on the coarser k-mesh, printed by the script:
step  energy/eV  volume/Å³  force/(eV/Å)  pressure/GPa  cycles
   1  -16.54407     41.302             0        -0.584       9
   2  -16.54499     40.481             0          0.53       9
   3  -16.54531     40.758             0         0.132      12

VASP's OSZICAR for Na2O, on the final 7×7×7 k-mesh:
       N       E                     dE             d eps       ncg     rms          rms(c)
DAV:   1    -0.165953028874E+02   -0.16595E+02   -0.11818E+00  1408   0.497E+00    0.127E+00
DAV:   2    -0.165501237624E+02    0.45179E-01   -0.33415E-01  2096   0.253E+00    0.532E-01
DAV:   3    -0.165468122273E+02    0.33115E-02   -0.11339E-02  1424   0.686E-01    0.208E-01
DAV:   4    -0.165456673819E+02    0.11448E-02   -0.19397E-03  1776   0.411E-01    0.237E-02
DAV:   5    -0.165456292550E+02    0.38127E-04   -0.11869E-04  1552   0.104E-01    0.124E-02
DAV:   6    -0.165455846640E+02    0.44591E-04   -0.19208E-05  1680   0.332E-02    0.632E-03
DAV:   7    -0.165455834149E+02    0.12491E-05   -0.13761E-06  1568   0.812E-03    0.695E-04
DAV:   8    -0.165455847154E+02   -0.13005E-05   -0.30237E-08  1296   0.150E-03    0.182E-04
DAV:   9    -0.165455848091E+02   -0.93731E-07   -0.62643E-09  1072   0.651E-04
   1 F= -.16545585E+02 E0= -.16545585E+02  d E =-.473334E-11

Na5SbO5, as DFT relaxed it:
C2/c; a 6.310, b 9.716, c 10.210, α 90.0, β 107.9, γ 90.0
Na 8f 0.664 0.110 0.078
Na 8f 0.866 0.129 0.448
Na 4e 0.500 0.585 0.750
Sb 4e 0.000 0.657 0.750
O 4e 0.000 0.854 0.750
O 8f 0.721 0.603 0.612
O 8f 0.848 0.635 0.895
Na has 4 or 5 O at 2.24–2.42 Å; Sb has 5 O at 1.92–2.00 Å.

The relaxation of Na5SbO5 on the coarser k-mesh, printed by the script:
step   energy/eV  volume/Å³  force/(eV/Å)  pressure/GPa  cycles
   1  -179.68468    303.323         0.094         -0.69       9
   2  -179.69733    297.277        0.1008         0.287      12
   3  -179.70209    297.895        0.0152         0.175      12

VASP's OSZICAR for Na5SbO5, on the final 5×5×3 k-mesh:
       N       E                     dE             d eps       ncg     rms          rms(c)
DAV:   1    -0.179728681172E+03   -0.17973E+03   -0.37678E+00  8520   0.197E+01    0.194E+00
DAV:   2    -0.179711328490E+03    0.17353E-01   -0.31958E-01  9915   0.591E+00    0.104E+00
DAV:   3    -0.179705603928E+03    0.57246E-02   -0.32361E-02 10860   0.246E+00    0.494E-01
DAV:   4    -0.179704323311E+03    0.12806E-02   -0.39530E-03 10455   0.536E-01    0.277E-01
DAV:   5    -0.179703400006E+03    0.92330E-03   -0.64353E-04 10065   0.363E-01    0.610E-02
DAV:   6    -0.179703537214E+03   -0.13721E-03   -0.82716E-05  9840   0.938E-02    0.137E-02
DAV:   7    -0.179703593460E+03   -0.56246E-04   -0.63929E-06  5085   0.562E-02    0.327E-03
DAV:   8    -0.179703597356E+03   -0.38959E-05   -0.20875E-06  3945   0.224E-02
   1 F= -.17970360E+03 E0= -.17970360E+03  d E =-.310450E-32

Cs3SbO3, as DFT relaxed it:
P213; a 9.085, b 9.085, c 9.085, α 90.0, β 90.0, γ 90.0
Cs 4a 0.278 0.722 0.222
Cs 4a 0.480 0.980 0.520
Cs 4a 0.774 0.226 0.726
Sb 4a 0.505 0.505 0.505
O 12b 0.459 0.006 0.206
Cs has 3 or 6 O at 2.87–3.22 Å; Sb has 3 O at 1.94 Å.

The relaxation of Cs3SbO3 on the coarser k-mesh, printed by the script:
step   energy/eV  volume/Å³  force/(eV/Å)  pressure/GPa  cycles
   1   -533.0803    773.605        0.0604        -0.635      13
   2  -533.12053    758.236        0.0467        -0.225      13
   3  -533.12768    749.969         0.004         0.001      13

VASP's OSZICAR for Cs3SbO3, on the final 3×3×3 k-mesh:
       N       E                     dE             d eps       ncg     rms          rms(c)
DAV:   1    -0.533137882848E+03   -0.53314E+03   -0.70069E+00  2235   0.182E+01    0.501E+00
DAV:   2    -0.533145912109E+03   -0.80293E-02   -0.33731E-01  2430   0.394E+00    0.338E+00
DAV:   3    -0.533148888343E+03   -0.29762E-02   -0.95661E-02  2415   0.226E+00    0.118E+00
DAV:   4    -0.533145559202E+03    0.33291E-02   -0.23468E-02  2355   0.136E+00    0.762E-01
DAV:   5    -0.533146015341E+03   -0.45614E-03   -0.33790E-03  2580   0.224E-01    0.332E-01
DAV:   6    -0.533146048877E+03   -0.33536E-04   -0.77319E-04  2460   0.304E-01    0.678E-02
DAV:   7    -0.533146035749E+03    0.13128E-04   -0.10925E-04  1710   0.106E-01    0.209E-02
DAV:   8    -0.533146026854E+03    0.88943E-05   -0.20687E-05  1320   0.308E-02    0.838E-03
DAV:   9    -0.533146023033E+03    0.38211E-05   -0.39141E-06  1020   0.422E-02
   1 F= -.53314602E+03 E0= -.53314602E+03  d E =-.100770E-18

Cs4Sb2O7, as DFT relaxed it:
P21/c; a 12.331, b 6.797, c 17.136, α 90.0, β 128.5, γ 90.0
Cs 4e 0.834 0.770 0.067
Cs 4e 0.860 0.240 0.937
Cs 4e 0.175 0.775 0.331
Cs 4e 0.508 0.106 0.696
Sb 4e 0.539 0.622 0.592
Sb 4e 0.177 0.269 0.199
O 4e 0.760 0.789 0.875
O 4e 0.615 0.236 0.931
O 4e 0.944 0.552 0.336
O 4e 0.532 0.852 0.973
O 4e 0.663 0.498 0.721
O 4e 0.313 0.327 0.841
O 4e 0.048 0.475 0.155
Cs has 5 to 8 O at 2.81–3.48 Å; Sb has 5 O at 1.86–2.22 Å.

The relaxation of Cs4Sb2O7 on the coarser k-mesh, printed by the script:
step   energy/eV  volume/Å³  force/(eV/Å)  pressure/GPa  cycles
   1  -875.08512   1117.849        0.3514         1.188      11
   2  -875.07274   1140.351        0.3434         0.709      12
   3  -875.16909   1125.096        0.1143         0.049      13
   4  -875.17724   1127.702        0.0402         0.042      13
   5  -875.17841   1124.358        0.0167          0.13      13

VASP's OSZICAR for Cs4Sb2O7, on the final 4×2×2 k-mesh:
       N       E                     dE             d eps       ncg     rms          rms(c)
DAV:   1    -0.875269222158E+03   -0.87527E+03   -0.11736E+01 12405   0.227E+01    0.587E+00
DAV:   2    -0.875241711610E+03    0.27511E-01   -0.10632E+00 13380   0.101E+01    0.402E+00
DAV:   3    -0.875240319208E+03    0.13924E-02   -0.34312E-01 13635   0.614E+00    0.167E+00
DAV:   4    -0.875233131520E+03    0.71877E-02   -0.76193E-02 12870   0.229E+00    0.154E+00
DAV:   5    -0.875234885110E+03   -0.17536E-02   -0.66071E-03 13545   0.826E-01    0.883E-01
DAV:   6    -0.875232249200E+03    0.26359E-02   -0.16925E-02 12960   0.145E+00    0.250E-01
DAV:   7    -0.875232545987E+03   -0.29679E-03   -0.33389E-03 12375   0.200E-01    0.164E-01
DAV:   8    -0.875232439405E+03    0.10658E-03   -0.17814E-04  9585   0.127E-01    0.694E-02
DAV:   9    -0.875232360099E+03    0.79306E-04   -0.26688E-04  8925   0.163E-01    0.238E-02
DAV:  10    -0.875232383454E+03   -0.23355E-04   -0.17292E-04  8940   0.620E-02    0.249E-02
DAV:  11    -0.875232388629E+03   -0.51758E-05   -0.14149E-05  6150   0.459E-02
   1 F= -.87523239E+03 E0= -.87523239E+03  d E =-.207048E-22

CsO, as DFT relaxed it:
Immm; a 4.262, b 6.386, c 7.497, α 90.0, β 90.0, γ 90.0
Cs 4i 0.000 0.000 0.252
O 4g 0.500 0.117 0.500
Cs has 6 O at 2.93–3.09 Å; O–O contacts of 1.50 Å.

The relaxation of CsO on the coarser k-mesh, printed by the script:
step  energy/eV  volume/Å³  force/(eV/Å)  pressure/GPa  cycles
   1  -68.90601    104.838        0.1049        -0.676      10
   2  -68.91142    102.755         0.109        -0.166      10
   3  -68.91412    102.017        0.0064        -0.005      11

VASP's OSZICAR for CsO, on the final 7×5×5 k-mesh:
       N       E                     dE             d eps       ncg     rms          rms(c)
DAV:   1    -0.691977570745E+02   -0.69198E+02   -0.27556E+00  5272   0.175E+01    0.392E+00
DAV:   2    -0.689144781405E+02    0.28328E+00   -0.99479E-01  5304   0.842E+00    0.125E+00
DAV:   3    -0.689144880575E+02   -0.99170E-05   -0.41380E-02  4656   0.161E+00    0.921E-01
DAV:   4    -0.689157421782E+02   -0.12541E-02   -0.14580E-02  5536   0.103E+00    0.447E-01
DAV:   5    -0.689146166308E+02    0.11255E-02   -0.11488E-02  5464   0.952E-01    0.328E-01
DAV:   6    -0.689146059081E+02    0.10723E-04   -0.71173E-04  4416   0.151E-01    0.315E-01
DAV:   7    -0.689141382049E+02    0.46770E-03   -0.11442E-03  5360   0.303E-01    0.351E-02
DAV:   8    -0.689141442287E+02   -0.60238E-05   -0.87994E-05  4560   0.523E-02    0.124E-02
DAV:   9    -0.689141452097E+02   -0.98092E-06   -0.13897E-06  4256   0.929E-03
   1 F= -.68914145E+02 E0= -.68914145E+02  d E =-.323727E-13

NaSbO3, as DFT relaxed it:
R-3; a 5.305, b 5.305, c 15.701, α 90.0, β 90.0, γ 120.0
Na 6c 0.333 0.667 0.026
Sb 6c 0.000 0.000 0.160
O 18f 0.946 0.290 0.095
Na has 6 O at 2.30–2.50 Å; Sb has 6 O at 1.98–2.02 Å.

The relaxation of NaSbO3 on the coarser k-mesh, printed by the script:
step   energy/eV  volume/Å³  force/(eV/Å)  pressure/GPa  cycles
   1   -110.1316    130.119        0.0378        -1.338       9
   2  -110.14461    127.906        0.0235        -0.086      11
   3  -110.14498    127.567        0.0168         0.048      10

VASP's OSZICAR for NaSbO3, on the final 5×5×5 k-mesh:
       N       E                     dE             d eps       ncg     rms          rms(c)
DAV:   1    -0.110150760428E+03   -0.11015E+03   -0.23355E+00  4104   0.278E+01    0.169E+00
DAV:   2    -0.110148001622E+03    0.27588E-02   -0.19242E-01  5080   0.723E+00    0.981E-01
DAV:   3    -0.110144995518E+03    0.30061E-02   -0.25740E-02  5048   0.547E+00    0.309E-01
DAV:   4    -0.110145290770E+03   -0.29525E-03   -0.52012E-03  4648   0.100E+00    0.375E-01
DAV:   5    -0.110145312407E+03   -0.21637E-04   -0.13270E-04  4992   0.108E-01    0.409E-01
DAV:   6    -0.110145147218E+03    0.16519E-03   -0.92061E-05  4784   0.303E-01    0.165E-01
DAV:   7    -0.110145101052E+03    0.46166E-04   -0.14749E-05  3224   0.156E-01    0.109E-01
DAV:   8    -0.110145078436E+03    0.22616E-04   -0.42634E-05  3272   0.644E-02    0.644E-02
DAV:   9    -0.110145078238E+03    0.19819E-06   -0.14581E-06  2032   0.363E-02
   1 F= -.11014508E+03 E0= -.11014508E+03  d E =-.331687E-33

The lowest states of the two searches for Cs2NaSbO4, in the potential:
group  atoms  Å³/atom  meV/atom
P21/m     16    20.46       0.0
P21/m     16    20.46       0.0
C2/m      16    20.79       4.0
R3        32    21.03      11.6
Aem2      16    21.07      16.7
P21       16    21.14      18.4
P21       16    21.14      18.4
P1        32    20.93      19.1
P1        32    20.96      19.2
P1        32    21.37      20.3
P1        32    21.32      20.3
P21       32    21.36      21.1

The lowest of them:
P21/m; a 6.172, b 6.267, c 8.472, α 90.0, β 92.7, γ 90.0
Cs 2e 0.184 0.750 0.187
Cs 2e 0.298 0.250 0.509
Na 2e 0.357 0.250 0.019
Sb 2e 0.216 0.750 0.753
O 4f 0.625 0.013 0.171
O 2e 0.799 0.250 0.468
O 2e 0.936 0.750 0.829
Cs has 6 or 7 O at 2.92–3.33 Å; Na has 5 O at 2.27–2.53 Å; Sb has 4 O at 1.87–1.88 Å.

The lowest states of the two searches for Cs3Na3Sb2O8, in the potential:
group  atoms  Å³/atom  meV/atom
P21       32    19.86       0.0
P-1       32    19.91       0.9
P1        32    19.69       0.9
P1        32    19.69       2.2
P21       32    19.67       2.5
P1        32    19.61       2.5
P1        32    19.98       3.7
P21       32    19.71       4.1
P1        32    19.82       4.2
P1        32    19.82       4.6
P1        32    19.73       5.2
C2        32    19.34       6.6

The lowest of them:
P21; a 5.998, b 6.000, c 17.663, α 90.0, β 90.5, γ 90.0
Cs 2a 0.772 0.494 0.127
Cs 2a 0.748 0.478 0.645
Cs 2a 0.744 0.960 0.501
Na 2a 0.306 0.494 0.233
Na 2a 0.690 0.997 0.230
Na 2a 0.687 0.000 0.001
Sb 2a 0.208 0.006 0.115
Sb 2a 0.209 0.999 0.648
O 2a 0.105 0.476 0.884
O 2a 0.271 0.313 0.116
O 2a 0.672 0.375 0.972
O 2a 0.617 0.334 0.284
O 2a 0.337 0.864 0.199
O 2a 0.093 0.445 0.335
O 2a 0.261 0.305 0.661
O 2a 0.735 0.435 0.455
Cs has 6 or 7 O at 2.88–3.37 Å; Na has 4 O at 2.24–2.38 Å; Sb has 4 O at 1.87–1.89 Å.

The lowest states of the two searches for CsNa2SbO4, in the potential:
group  atoms  Å³/atom  meV/atom
P3121     24    18.27       0.0
P3121     24    18.27       0.0
C2        24    18.21       4.5
C2        24    18.20       4.5
I-42m      8    17.85       5.4
I-42m      8    17.85       5.4
Cc        16    18.14       6.2
P1        24    18.07       6.3
Cm        32    18.14       6.8
Pmn21     16    18.40       7.9
Pmn21     16    18.40       7.9
Ama2      16    18.84       8.4

The lowest of them:
P3121; a 5.876, b 5.876, c 14.664, α 90.0, β 90.0, γ 120.0
Cs 3b 0.400 0.400 0.500
Na 6c 0.340 0.405 0.747
Sb 3a 0.717 0.000 0.333
O 6c 0.753 0.700 0.329
O 6c 0.968 0.514 0.564
Cs has 8 O at 2.99–3.20 Å; Na has 4 O at 2.32–2.36 Å; Sb has 4 O at 1.88 Å.

The lowest states of the two searches for CsNa5Sb2O8, in the potential:
group  atoms  Å³/atom  meV/atom
P-1       32    14.23       0.0
P-1       32    14.23       0.0
P-1       32    14.29       0.2
P-1       32    14.30       0.2
P1        32    13.73       0.3
P1        32    13.73       0.3
P1        32    13.65       1.7
P1        32    13.65       1.7
P1        32    14.03       3.2
P1        32    14.03       3.2
P1        32    14.11       4.1
P1        32    14.11       4.1

The lowest of them:
P-1; a 5.412, b 5.856, c 15.383, α 92.3, β 95.5, γ 109.8
Cs 2i 0.141 0.317 0.437
Na 2i 0.485 0.741 0.957
Na 2i 0.446 0.216 0.845
Na 2i 0.019 0.761 0.053
Na 2i 0.389 0.182 0.654
Na 2i 0.093 0.808 0.269
Sb 2i 0.056 0.283 0.156
Sb 2i 0.404 0.692 0.732
O 2i 0.240 0.485 0.070
O 2i 0.813 0.481 0.172
O 2i 0.191 0.955 0.930
O 2i 0.691 0.908 0.829
O 2i 0.568 0.908 0.647
O 2i 0.160 0.890 0.748
O 2i 0.818 0.559 0.355
O 2i 0.338 0.496 0.253
Cs has 5 O at 2.75–3.22 Å; Na has 4 or 6 O at 2.14–2.61 Å; Sb has 6 O at 1.92–2.08 Å.

The lowest states of the two searches for Cs11NaSb4O16, in the potential:
group  atoms  Å³/atom  meV/atom
Cc        64    23.50       0.0
Cc        64    23.50       0.0
C2        32    23.45       0.4
C2        32    23.45       0.4
P-1       64    23.54       0.5
P1        64    23.54       0.5
Cc        64    23.41       0.7
P1        64    23.41       0.7
P-1       64    23.43       0.8
P1        64    23.54       0.9
P1        64    23.52       1.0
P1        64    23.45       1.9

The lowest of them:
P1; a 11.367, b 11.367, c 12.619, α 90.0, β 90.0, γ 67.3
Cs 0.630 0.602 0.290
Cs 0.760 0.234 0.229
Cs 0.994 0.004 0.495
Cs 0.580 0.155 0.489
Cs 0.784 0.768 0.498
Cs 0.500 0.990 0.251
Cs 0.132 0.131 0.220
Cs 0.735 0.260 0.730
Cs 0.655 0.079 0.989
Cs 0.221 0.227 0.513
Cs 0.011 0.501 0.253
Cs 0.103 0.130 0.790
Cs 0.239 0.767 0.756
Cs 0.504 0.495 0.995
Cs 0.098 0.672 0.003
Cs 0.269 0.284 0.998
Cs 0.001 0.511 0.753
Cs 0.631 0.632 0.720
Cs 0.266 0.739 0.256
Cs 0.172 0.598 0.503
Cs 0.727 0.721 0.013
Cs 0.490 0.000 0.751
Na 0.503 0.498 0.502
Na 0.998 0.003 0.002
Sb 0.866 0.886 0.739
Sb 0.879 0.388 0.000
Sb 0.367 0.368 0.756
Sb 0.888 0.379 0.500
Sb 0.386 0.366 0.240
Sb 0.361 0.884 0.505
Sb 0.868 0.867 0.256
Sb 0.384 0.861 0.005
O 0.760 0.457 0.109
O 0.465 0.432 0.341
O 0.268 0.960 0.383
O 0.999 0.773 0.656
O 0.771 0.004 0.343
O 0.996 0.467 0.005
O 0.428 0.400 0.625
O 0.388 0.710 0.509
O 0.711 0.465 0.518
O 0.504 0.271 0.844
O 0.968 0.496 0.505
O 0.265 0.274 0.736
O 0.777 0.794 0.801
O 0.956 0.260 0.609
O 0.754 0.009 0.648
O 0.933 0.291 0.370
O 0.265 0.967 0.623
O 0.932 0.966 0.840
O 0.791 0.433 0.870
O 0.509 0.254 0.148
O 0.269 0.516 0.830
O 0.512 0.914 0.505
O 0.900 0.927 0.124
O 0.964 0.211 0.018
O 0.210 0.889 0.009
O 0.016 0.768 0.330
O 0.414 0.012 0.005
O 0.773 0.765 0.236
O 0.294 0.277 0.300
O 0.467 0.765 0.123
O 0.273 0.499 0.156
O 0.460 0.768 0.883
Cs has 4 to 8 O at 2.84–3.58 Å; Na has 4 O at 2.25–2.26 Å; Sb has 4 O at 1.88 Å.

The lowest states of the two searches for Cs9Na3Sb4O16, in the potential:
group  atoms  Å³/atom  meV/atom
P-1       64    21.44       0.0
P-1       64    21.44       0.0
P1        64    21.72       1.9
P1        64    21.70       4.0
P1        64    21.74       4.4
P1        64    21.76       6.7
P1        64    21.76       6.7
P1        32    21.58       7.5
P1        64    21.60       7.7
P1        64    21.83       7.7
P1        32    21.75       7.7
P1        64    21.89       8.3

The lowest of them:
P1; a 8.590, b 8.822, c 18.120, α 90.6, β 92.0, γ 91.2
Cs 0.200 0.293 0.995
Cs 0.495 0.985 0.367
Cs 0.500 0.482 0.129
Cs 0.807 0.286 0.275
Cs 0.510 0.019 0.127
Cs 0.803 0.707 0.005
Cs 0.999 0.016 0.129
Cs 0.193 0.712 0.249
Cs 0.508 0.519 0.390
Cs 0.192 0.219 0.486
Cs 0.492 0.981 0.873
Cs 0.494 0.481 0.610
Cs 0.810 0.289 0.751
Cs 0.004 0.984 0.871
Cs 0.507 0.016 0.633
Cs 0.810 0.781 0.514
Cs 0.195 0.714 0.725
Cs 0.502 0.518 0.871
Na 0.982 0.955 0.354
Na 0.019 0.549 0.405
Na 0.991 0.477 0.127
Na 0.012 0.523 0.873
Na 0.020 0.046 0.646
Na 0.984 0.452 0.596
Sb 0.744 0.752 0.253
Sb 0.742 0.244 0.999
Sb 0.246 0.263 0.263
Sb 0.261 0.756 0.001
Sb 0.756 0.737 0.737
Sb 0.757 0.236 0.495
Sb 0.258 0.249 0.747
Sb 0.245 0.764 0.505
O 0.227 0.964 0.012
O 0.835 0.654 0.174
O 0.830 0.686 0.343
O 0.803 0.300 0.097
O 0.785 0.961 0.250
O 0.776 0.036 0.988
O 0.149 0.641 0.069
O 0.465 0.268 0.267
O 0.830 0.433 0.474
O 0.174 0.066 0.283
O 0.527 0.721 0.249
O 0.476 0.727 0.014
O 0.178 0.318 0.168
O 0.169 0.801 0.409
O 0.527 0.274 0.986
O 0.170 0.401 0.332
O 0.168 0.904 0.572
O 0.832 0.600 0.667
O 0.825 0.682 0.832
O 0.833 0.199 0.591
O 0.829 0.935 0.718
O 0.834 0.096 0.428
O 0.173 0.567 0.526
O 0.475 0.280 0.751
O 0.854 0.359 0.932
O 0.171 0.313 0.657
O 0.537 0.733 0.733
O 0.464 0.771 0.509
O 0.167 0.347 0.826
O 0.200 0.700 0.904
O 0.538 0.230 0.491
O 0.218 0.039 0.751
Cs has 5 to 8 O at 2.83–3.55 Å; Na has 4 or 5 O at 2.25–2.68 Å; Sb has 4 O at 1.87–1.88 Å.

The lowest states of the two searches for Cs3SbO4, in the potential:
group  atoms  Å³/atom  meV/atom
P21/c     32    24.68       0.0
C2/c      32    24.38       1.7
Pnma      32    24.26       2.2
P21/c     32    24.26       2.2
P-1       16    24.48       3.4
P-1       16    24.48       3.4
P21/c     32    24.69       3.6
Cc        48    24.66       4.1
Cc        48    24.66       4.2
P-1       16    24.51       4.5
P21/m     16    24.51       4.5
P21       48    24.66       4.7

The lowest of them:
P21/c; a 9.120, b 6.793, c 12.748, α 90.0, β 90.1, γ 90.0
Cs 4e 0.249 0.650 0.075
Cs 4e 0.506 0.703 0.353
Cs 4e 0.007 0.299 0.647
Sb 4e 0.749 0.775 0.112
O 4e 0.422 0.121 0.389
O 4e 0.918 0.884 0.611
O 4e 0.250 0.433 0.267
O 4e 0.249 0.058 0.006
Cs has 6 or 7 O at 2.85–3.55 Å; Sb has 4 O at 1.88 Å.

The lowest states of the two searches for Na3SbO4, in the potential:
group  atoms  Å³/atom  meV/atom
C2/c      16    11.86       0.0
C2/c      16    11.86       0.0
P2/c      16    11.97       0.9
P2/c      16    11.96       0.9
P-1       16    11.94       3.4
P-1       16    11.93       3.4
C2/c      16    11.81       8.2
C2/c      16    11.81       8.2
P-1       24    11.80      13.5
Pbcn      32    12.04      14.2
Pbcn      32    12.04      14.2
P-1       24    11.89      17.1

The lowest of them:
C2/c; a 6.414, b 12.977, c 5.364, α 90.0, β 121.8, γ 90.0
Na 4e 0.500 0.563 0.250
Na 4e 0.500 0.688 0.750
Na 4e 0.000 0.702 0.750
Sb 4e 0.500 0.934 0.750
O 8f 0.696 0.951 0.194
O 8f 0.278 0.833 0.745
Na has 6 O at 2.25–2.57 Å; Sb has 6 O at 1.93–2.07 Å.

The lowest states of the two searches for Cs3Na2SbO5, in the potential:
group  atoms  Å³/atom  meV/atom
C2        22    19.41       0.0
C2221     22    19.50       0.2
C2        22    19.40       1.6
Cc        22    19.49       1.7
Cc        22    19.49       1.7
P1        22    19.23      13.3
P1        22    19.30      14.1
P1        22    19.27      14.1
P1        22    19.27      14.1
P1        22    19.23      14.3
P1        22    19.24      14.4
P1        22    19.87      16.4

The lowest of them:
C2; a 11.390, b 6.202, c 12.086, α 90.0, β 90.3, γ 90.0
Cs 4c 0.838 0.359 0.518
Cs 4c 0.846 0.494 0.966
Cs 4c 0.708 0.462 0.237
Na 4c 0.999 0.450 0.256
Na 2a 0.000 0.988 0.000
Na 2b 0.000 0.878 0.500
Sb 4c 0.606 0.449 0.748
O 4c 0.774 0.480 0.739
O 4c 0.895 0.709 0.364
O 4c 0.989 0.120 0.353
O 4c 0.540 0.250 0.856
O 4c 0.593 0.682 0.863
Cs has 5 or 7 O at 2.86–3.57 Å; Na has 4 or 5 O at 2.29–2.60 Å; Sb has 5 O at 1.93–2.01 Å.

The lowest states of the two searches for Cs2Na3SbO5, in the potential:
group  atoms  Å³/atom  meV/atom
P1        11    16.80       0.0
P1        11    16.81       0.0
P-1       22    17.42       0.5
P-1       22    17.51       1.6
P1        22    17.71       2.1
Cc        22    18.28       3.3
Cc        22    18.28       3.3
C2/c      22    18.30       3.3
C2/c      22    18.30       3.3
C2        22    16.81       3.8
P21       22    17.11       4.2
Cc        22    17.06       4.8

The lowest of them:
P1; a 6.075, b 6.174, c 6.250, α 64.0, β 62.7, γ 71.0
Cs 0.718 0.185 0.964
Cs 0.325 0.812 0.020
Na 0.002 0.703 0.706
Na 0.627 0.759 0.449
Na 0.382 0.297 0.525
Sb 0.994 0.288 0.303
O 0.998 0.490 0.466
O 0.248 0.032 0.435
O 0.767 0.048 0.492
O 0.724 0.538 0.192
O 0.215 0.348 0.947
Cs has 5 or 7 O at 2.83–3.42 Å; Na has 4 or 5 O at 2.30–2.61 Å; Sb has 5 O at 1.94–2.00 Å.

The lowest states of the two searches for Cs4Sb2O7, in the potential:
group  atoms  Å³/atom  meV/atom
P21/c     52    21.50       0.0
P-1       26    21.61      15.3
P-1       26    22.13      16.6
P-1       26    22.43      16.7
C2/m      26    22.30      17.1
P-1       26    22.49      17.3
P-1       26    21.86      17.7
P-1       26    21.86      17.7
P21/c     52    21.63      17.7
P-1       26    21.37      17.8
P-1       26    21.77      18.4
P-1       26    21.74      18.7

The lowest of them:
P21/c; a 12.294, b 6.810, c 16.994, α 90.0, β 128.2, γ 90.0
Cs 4e 0.838 0.268 0.569
Cs 4e 0.858 0.739 0.437
Cs 4e 0.175 0.274 0.831
Cs 4e 0.507 0.609 0.195
Sb 4e 0.539 0.123 0.091
Sb 4e 0.177 0.767 0.699
O 4e 0.758 0.288 0.374
O 4e 0.613 0.745 0.432
O 4e 0.944 0.052 0.837
O 4e 0.542 0.360 0.477
O 4e 0.661 0.998 0.219
O 4e 0.312 0.826 0.340
O 4e 0.051 0.974 0.657
Cs has 5 to 8 O at 2.81–3.51 Å; Sb has 5 O at 1.85–2.25 Å.
